# Thermal conductivity of the lattice: Be2VBr8, polymorph S65

The nominal charges in Be2VBr8 are Be +2, V +4 and Br -1.

Thermal conductivity of the lattice of polymorph S65, from three-phonon and isotope scattering in the learned potential (phono3py, relaxation times, with the terms between branches)
| T (K) | Mean over directions (W/(m K)) | Share from coherence between branches |
| --- | --- | --- |
| 100 | 3.10 | 9% |
| 200 | 1.98 | 12% |
| 300 | 1.48 | 14% |
| 600 | 0.879 | 21% |
| 900 | 0.647 | 26% |

At 300 K, in W/(m K)
| Mean | Error bar | Along a | Along b | Along c | Mean with 30 nm grains |
| --- | --- | --- | --- | --- | --- |
| 1.5 | ±0.5 | 0.486 | 3.76 | 0.212 | 1.20 |

Sources of the error bar of S65, added in quadrature
| Source | Arithmetic | Change (W/(m K)) |
| --- | --- | --- |
| Mesh, carried on to an endless one | (1.485 − 1.335)/(∛(300/128) − 1) | 0.457 |
| Range of the constants | 1.307 − 1.335 | −0.028 |

Diffusivity κ/C and effusivity √(κC) of S65, from the mean conductivity and the harmonic heat capacity
| T (K) | κ (W/(m K)) | C (MJ/(m³ K)) | Diffusivity (mm²/s) | Effusivity (W √s/(m² K)) |
| --- | --- | --- | --- | --- |
| 100 | 3.10 | 0.924 | 3.35 | 1690 |
| 300 | 1.48 | 1.29 | 1.15 | 1380 |
| 600 | 0.879 | 1.39 | 0.632 | 1110 |

The modes of S65 at 300 K, with medians weighted by the heat carried as particles
| Median frequency (THz) | Speed (km/s) | Lifetime (ps) | Mean free path (nm) |
| --- | --- | --- | --- |
| 3.2 | 1.65 | 4.9 | 7.3 |

Anharmonicity of S65
| T (K) | Width ÷ frequency, capped at 100%, mean by heat capacity | Heat capacity in overdamped modes | Anharmonic share of the rms force |
| --- | --- | --- | --- |
| 100 | 1.3% | 0.0% | 22% |
| 300 | 3.2% | 0.0% | 33% |
| 600 | 6.2% | 0.0% | 46% |

Limits and warnings
The bar is the mean's alone, and covers the mesh and the range of the third-order constants, but those constants weren't tested against DFT for S65. It doesn't cover the harmonic supercell's size, four-phonon scattering, the shift of frequencies with temperature or defects, which may matter more.
A screw axis or glide plane pairs bands on the zone's faces. Where the mesh has points there, their heat can be counted as coherence, so that share may be too high and the particle part too low. The total is hardly affected, but the figures for grains and free paths rest on the particle part.
The formula for the coherence counts beating within one layer, chain or molecular unit as flow, even where no force joins that unit to the next. So it can overstate the conductivity across weak bonds, and with it the mean, which the bar doesn't cover.
In S65 a coarser mesh changes the value at 300 K by −10%, so it isn't converged to better than that.
The potential has no spins, so magnetic order, its heat capacity and its coupling to the lattice are left out.
In S65 46% of the rms force at 600 K isn't harmonic, so its values at that temperature and above are rough.
No separate long-range electric term is added to the phonons, so the splitting of longitudinal from transverse optical modes is missing at Γ and rough near it.
The values are for a perfect crystal, and assume that the phase survives at each temperature.

Wall time and hardware
The test of anharmonicity, the third-order constants and phono3py's three runs, in the learned potential, for S65 (22 atoms in the cell): 393 s on one H100 and 20 CPU cores, both shared with up to five other calculations.


